# Inelastic neutron scattering: NaLi6Cr8CuO28, polymorph S38

The nominal charges in NaLi6Cr8CuO28 are Na +1, Li +1, Cr +6, Cu +1 and O -2.

Inelastic neutron scattering of polymorph S38: peaks of a powder's coherent one-phonon spectrum at 20 K, from the learned potential's phonons, averaged over Q from 2 to 10 1/Å
A peak is a bin, 1.29 meV wide, that stands over three combined standard errors above the dip between it and any higher one. The search starts after the first bin that lies wholly above 0.1 THz, and at most the ten highest are listed.
| Energy (meV) | THz | S (fm² per meV and atom) | Standard error of S over ten batches of directions |
| --- | --- | --- | --- |
| 5.8 | 1.40 | 0.1746 | ±0.0021 |
| 11.0 | 2.65 | 0.1566 | ±0.0023 |
| 20.0 | 4.84 | 0.0923 | ±0.0014 |
| 27.8 | 6.71 | 0.0513 | ±0.0010 |
| 30.3 | 7.33 | 0.0564 | ±0.0008 |
| 34.2 | 8.27 | 0.0352 | ±0.0005 |
| 42.0 | 10.14 | 0.0456 | ±0.0006 |
| 47.1 | 11.39 | 0.0635 | ±0.0003 |
| 111.7 | 27.00 | 0.0118 | ±0.0003 |
| 114.2 | 27.62 | 0.0153 | ±0.0002 |

Limits and warnings
The bars cover the sampling alone. Incoherent scattering, absorption, scattering by several phonons and the modes' widths are left out, as is which Q and E an instrument can reach.
In S38 46% of the rms force at 600 K isn't harmonic, so its values at that temperature and above are rough.
For Cu in S38 40% of the rms force isn't harmonic at 100 K, so that element's motion is rough from there.
No separate long-range electric term is added to the phonons, so the splitting of longitudinal from transverse optical modes is missing at Γ and rough near it.

Wall time and hardware
The phonons, the pair distributions and the neutron spectra together, in the learned potential, for S38 (44 atoms in the cell): 107 s on one H100 and 20 CPU cores, both shared with up to five other calculations.
